# Phonons of Ba3V2SeN4 in DFT: Ba5VSe4N2

Calculated with VASP (r²SCAN+rVV10) and phonopy.

## The displacements

| Run | Atom | Displacement (Å) | Energy above the undisplaced cell (meV) | Restoring force over displacement (eV/Å²) | Electronic steps |
| --- | --- | --- | --- | --- | --- |
| 1 | N 1 | 0.0158 0.0122 0.0000 | 5.19 | 26.300 | 16 |
| 2 | N 1 | 0.0030 0.0022 0.0196 | 1.21 | 6.265 | 16 |
| 3 | N 1 | 0.0169 −0.0107 0.0000 | 2.46 | 12.368 | 16 |
| 4 | N 7 | 0.0158 0.0122 0.0000 | 0.89 | 4.820 | 15 |
| 5 | N 7 | 0.0030 0.0022 0.0196 | 5.66 | 29.231 | 14 |
| 6 | N 7 | 0.0169 −0.0107 0.0000 | 1.04 | 5.900 | 16 |
| 7 | N 10 | 0.0158 0.0122 0.0000 | 2.35 | 12.075 | 16 |
| 8 | N 10 | 0.0030 0.0022 0.0196 | 2.10 | 10.979 | 16 |
| 9 | N 10 | 0.0169 −0.0107 0.0000 | 5.06 | 24.106 | 16 |
| 10 | N 19 | 0.0158 0.0122 0.0000 | 0.92 | 4.714 | 16 |
| 11 | N 19 | 0.0030 0.0022 0.0196 | 5.05 | 25.099 | 14 |
| 12 | N 19 | 0.0169 −0.0107 0.0000 | 1.11 | 5.908 | 15 |
| 13 | V 25 | 0.0158 0.0122 0.0000 | 4.89 | 24.988 | 14 |
| 14 | V 25 | 0.0030 0.0022 0.0196 | 7.13 | 34.941 | 14 |
| 15 | V 25 | 0.0169 −0.0107 0.0000 | 6.42 | 33.546 | 16 |
| 16 | V 31 | 0.0158 0.0122 0.0000 | 6.62 | 32.935 | 16 |
| 17 | V 31 | 0.0030 0.0022 0.0196 | 8.18 | 39.221 | 15 |
| 18 | V 31 | 0.0169 −0.0107 0.0000 | 5.08 | 23.723 | 16 |
| 19 | Se 37 | 0.0158 0.0122 0.0000 | 0.82 | 4.473 | 15 |
| 20 | Se 37 | 0.0030 0.0022 0.0196 | 0.69 | 3.504 | 15 |
| 21 | Se 37 | 0.0169 −0.0107 0.0000 | 1.11 | 5.867 | 16 |
| 22 | Ba 43 | 0.0158 0.0122 0.0000 | 1.11 | 5.764 | 16 |
| 23 | Ba 43 | 0.0030 0.0022 0.0196 | 0.90 | 4.540 | 15 |
| 24 | Ba 43 | 0.0169 −0.0107 0.0000 | 1.17 | 5.971 | 16 |
| 25 | Ba 49 | 0.0158 0.0122 0.0000 | 0.87 | 4.748 | 16 |
| 26 | Ba 49 | 0.0030 0.0022 0.0196 | 1.12 | 5.592 | 15 |
| 27 | Ba 49 | 0.0169 −0.0107 0.0000 | 0.96 | 5.084 | 16 |
| 28 | Ba 55 | 0.0158 0.0122 0.0000 | 0.94 | 4.985 | 16 |
| 29 | Ba 55 | 0.0030 0.0022 0.0196 | 0.96 | 5.032 | 16 |
| 30 | Ba 55 | 0.0169 −0.0107 0.0000 | 1.10 | 5.264 | 16 |
| 31 | N 1 | −0.0158 −0.0122 −0.0000 | 5.19 | 25.922 | 15 |
| 32 | N 1 | −0.0030 −0.0022 −0.0196 | 1.25 | 6.301 | 16 |
| 33 | N 1 | −0.0169 0.0107 −0.0000 | 2.50 | 12.725 | 15 |
| 34 | N 7 | −0.0158 −0.0122 −0.0000 | 0.97 | 4.745 | 15 |
| 35 | N 7 | −0.0030 −0.0022 −0.0196 | 5.49 | 26.749 | 15 |
| 36 | N 7 | −0.0169 0.0107 −0.0000 | 1.22 | 5.691 | 16 |
| 37 | N 10 | −0.0158 −0.0122 −0.0000 | 2.44 | 12.098 | 15 |
| 38 | N 10 | −0.0030 −0.0022 −0.0196 | 2.27 | 11.138 | 15 |
| 39 | N 10 | −0.0169 0.0107 −0.0000 | 4.49 | 23.946 | 14 |
| 40 | N 19 | −0.0158 −0.0122 −0.0000 | 0.96 | 4.950 | 15 |
| 41 | N 19 | −0.0030 −0.0022 −0.0196 | 5.27 | 26.798 | 15 |
| 42 | N 19 | −0.0169 0.0107 −0.0000 | 1.18 | 5.789 | 16 |
| 43 | V 25 | −0.0158 −0.0122 −0.0000 | 5.22 | 25.828 | 16 |
| 44 | V 25 | −0.0030 −0.0022 −0.0196 | 7.17 | 36.775 | 16 |
| 45 | V 25 | −0.0169 0.0107 −0.0000 | 6.76 | 32.610 | 16 |
| 46 | V 31 | −0.0158 −0.0122 −0.0000 | 6.71 | 33.986 | 16 |
| 47 | V 31 | −0.0030 −0.0022 −0.0196 | 7.94 | 41.796 | 16 |
| 48 | V 31 | −0.0169 0.0107 −0.0000 | 4.09 | 22.368 | 16 |
| 49 | Se 37 | −0.0158 −0.0122 −0.0000 | 0.92 | 4.476 | 16 |
| 50 | Se 37 | −0.0030 −0.0022 −0.0196 | 0.66 | 3.502 | 16 |
| 51 | Se 37 | −0.0169 0.0107 −0.0000 | 1.18 | 5.869 | 15 |
| 52 | Ba 43 | −0.0158 −0.0122 −0.0000 | 1.15 | 5.776 | 15 |
| 53 | Ba 43 | −0.0030 −0.0022 −0.0196 | 0.90 | 4.718 | 15 |
| 54 | Ba 43 | −0.0169 0.0107 −0.0000 | 1.19 | 6.071 | 16 |
| 55 | Ba 49 | −0.0158 −0.0122 −0.0000 | 1.01 | 4.886 | 15 |
| 56 | Ba 49 | −0.0030 −0.0022 −0.0196 | 1.07 | 5.587 | 16 |
| 57 | Ba 49 | −0.0169 0.0107 −0.0000 | 1.05 | 5.208 | 16 |
| 58 | Ba 55 | −0.0158 −0.0122 −0.0000 | 0.98 | 4.896 | 16 |
| 59 | Ba 55 | −0.0030 −0.0022 −0.0196 | 0.98 | 4.957 | 15 |
| 60 | Ba 55 | −0.0169 0.0107 −0.0000 | 0.94 | 5.179 | 16 |

## The run that the report quotes

```
DAV:  10    -0.106928785590E+04   -0.29885E-03   -0.21829E-03  9344   0.273E-01    0.755E-02
DAV:  11    -0.106928796459E+04   -0.10869E-03   -0.84946E-04  9248   0.222E-01    0.539E-02
DAV:  12    -0.106928798194E+04   -0.17346E-04   -0.31372E-04  8280   0.120E-01    0.260E-02
DAV:  13    -0.106928798871E+04   -0.67650E-05   -0.15999E-04  7400   0.599E-02    0.189E-02
DAV:  14    -0.106928799320E+04   -0.44895E-05   -0.63498E-05  6848   0.494E-02    0.112E-02
DAV:  15    -0.106928799427E+04   -0.10750E-05   -0.20784E-05  4776   0.329E-02    0.835E-03
DAV:  16    -0.106928799408E+04    0.19155E-06   -0.87753E-06  3960   0.230E-02
   1 F= -.10692880E+04 E0= -.10692880E+04  d E =-.145626E-25
```

```
  FREE ENERGIE OF THE ION-ELECTRON SYSTEM (eV)
  ---------------------------------------------------
  free  energy   TOTEN  =     -1069.28799408 eV

  energy  without entropy=    -1069.28799408  energy(sigma->0) =    -1069.28799408
 POSITION                                       TOTAL-FORCE (eV/Angst)
 -----------------------------------------------------------------------------------
     13.93787     -1.06854      5.08092        -0.001061     -0.005066     -0.076879
      9.89897      5.35610      5.07506         0.003339      0.002668     -0.002428
      7.76089     -1.05796      5.06779         0.003857      0.003552     -0.001088
      6.18946      2.21492      5.26563         0.001132     -0.000252     -0.003635
     12.36644      2.20434      5.27877        -0.006750     -0.001436      0.001884
     10.22836     -4.20972      5.27150        -0.000273     -0.003575      0.002055
     15.50021     -0.27769      2.74489         0.056221     -0.099758     -0.511161
      3.14626     -0.25654      2.71862         0.003798     -0.002773     -0.000853
      9.32324     -0.26711      2.73175         0.007126     -0.003286      0.000592
     16.87534     -0.66755      5.23754        -0.023787      0.034550     -0.060189
      4.52139     -0.64639      5.21126        -0.006303      0.013046      0.004363
     10.69837     -0.65697      5.22440        -0.005607      0.015798      0.003904
      4.62712      1.42407      7.60167        -0.004799      0.001524     -0.001643
     10.80409      1.41350      7.61480        -0.004681      0.002077     -0.000616
     16.98107      1.40292      7.62794        -0.000320      0.003194      0.002923
      3.25199      1.81393      5.10902         0.010649     -0.011655     -0.004883
      9.42896      1.80335      5.12216         0.008616     -0.012884     -0.003123
     15.60594      1.79278      5.13530         0.019002     -0.049774     -0.053604
      8.36352      4.38879      7.39251         0.001696     -0.003863      0.009791
      6.22544     -2.02527      7.38523         0.001228     -0.001657      0.002606
     12.40241     -2.03585      7.39837         0.001310     -0.005606      0.009483
     11.76381     -3.24240      2.95405        -0.000976      0.003879     -0.005607
      7.72492      3.18223      2.94819        -0.003802      0.008617     -0.006047
     13.90189      3.17166      2.96133        -0.000615      0.006727     -0.011841
     11.84327     -3.86871      4.52530         0.010310     -0.007336     -0.003667
      7.80437      2.55592      4.51944         0.010700     -0.010461     -0.001333
     13.98135      2.54535      4.53258         0.021084     -0.032322     -0.008908
      8.28406      5.01510      5.82126        -0.032235      0.006026     -0.006622
      6.14598     -1.39896      5.81398        -0.007017      0.005684      0.009339
     12.32296     -1.40954      5.82712         0.004886      0.011101     -0.007567
     15.29404     -0.02058      4.40196         0.000588      0.188884      0.814013
      2.94314      0.00282      4.39532        -0.015007      0.016528     -0.012022
      9.12011     -0.00775      4.40846        -0.018702      0.017620     -0.010991
      4.83025      1.16471      5.92496         0.010916     -0.017984      0.012427
     11.00722      1.15414      5.93810         0.014240     -0.013825      0.010298
     17.18419      1.14356      5.95124        -0.065090     -0.047333     -0.047108
     14.79661     -0.56678     10.13226         0.005826      0.002636      0.004701
     10.75771      5.85785     10.12639         0.001475      0.001302      0.000839
      8.61964     -0.55621     10.11912         0.002092     -0.001781     -0.000837
      5.33072      1.71317      0.21430        -0.002693      0.000381      0.003192
     11.50769      1.70259      0.22744         0.000092     -0.000598      0.002049
      9.36962     -4.71147      0.22017        -0.006833     -0.004203      0.005933
     17.86995     -0.44993      9.44251         0.002356     -0.003285     -0.008872
      5.51600     -0.42878      9.41623         0.001418     -0.000265     -0.002094
     11.69298     -0.43936      9.42937         0.000663      0.000998     -0.002033
      2.25738      1.59632      0.90405        -0.000121     -0.000150      0.001100
      8.43435      1.58574      0.91719        -0.000306     -0.000773      0.000267
     14.61133      1.57516      0.93033        -0.013261      0.021992     -0.014458
      8.01635      5.83327      2.64770         0.036790     -0.004717     -0.002089
      5.87828     -0.58078      2.64042         0.003647     -0.000797     -0.001314
     12.05525     -0.59136      2.65356        -0.016916     -0.000114     -0.004724
     12.11098     -4.68689      7.69886        -0.002525     -0.000213     -0.000488
      8.07208      1.73774      7.69300        -0.002896     -0.000074      0.001171
     14.24905      1.72717      7.70614         0.000237     -0.006497     -0.012540
      4.77805      3.37196      3.13583        -0.006218     -0.032804      0.005724
     10.95502      3.36138      3.14897         0.000902      0.003430      0.001624
      8.81694     -3.05268      3.14170        -0.000933      0.010994      0.004353
     15.34928     -2.22557      7.21073         0.002165      0.014404     -0.020430
     11.31039      4.19906      7.20486         0.001256     -0.005085     -0.000910
      9.17231     -2.21500      7.19759         0.000113     -0.005408     -0.002024
 -----------------------------------------------------------------------------------
    total drift:                               -0.001531     -0.000606     -0.000051
```

## Frequencies at the wave vectors that the supercell holds, in THz

(0.333, −0.333, 0.000): 1.42 1.67 1.72 1.79 2.00 2.07 2.13 2.29 2.39 2.49 2.61 2.64 2.80 2.85 3.06 3.15 3.21 3.31 3.43 3.53 3.75 3.83 3.96 4.32 4.57 4.66 4.83 4.97 5.21 5.65 5.93 6.08 6.94 7.21 7.26 7.53 8.17 8.55 8.90 8.96 9.06 9.58 9.79 10.15 11.05 12.10 12.27 13.25 14.62 15.17 16.45 18.18 21.48 22.85 24.01 24.51 25.81 26.39 26.92 27.68
